# Searches of neighbouring compositions: Li2Pb3XeO9

DFT here is VASP in r²SCAN+rVV10. “The potential” is a learned interatomic potential.

Li2XeO4, as DFT relaxed it:
P1; a 5.402, b 6.846, c 15.092, α 88.9, β 80.9, γ 90.0
Li 0.278 0.450 0.547
Li 0.777 0.700 0.548
Li 0.249 0.705 0.433
Li 0.278 0.950 0.547
Li 0.749 0.955 0.433
Li 0.779 0.200 0.547
Li 0.250 0.205 0.432
Li 0.749 0.455 0.433
Xe 0.917 0.711 0.238
Xe 0.112 0.198 0.742
Xe 0.416 0.215 0.215
Xe 0.617 0.703 0.763
O 0.591 0.705 0.444
O 0.092 0.955 0.444
O 0.437 0.201 0.536
O 0.936 0.950 0.537
O 0.048 0.536 0.928
O 0.491 0.789 0.004
O 0.543 0.220 0.899
O 0.998 0.539 0.009
O 0.593 0.205 0.443
O 0.092 0.454 0.443
O 0.435 0.701 0.537
O 0.936 0.451 0.537
O 0.005 0.019 0.972
O 0.520 0.296 0.972
O 0.482 0.734 0.081
O 0.991 0.054 0.051
Li has 4 O at 1.88–1.99 Å; O–O contacts of 1.21–1.52 Å.

The relaxation of Li2XeO4 on the coarser k-mesh, printed by the script:
step   energy/eV  volume/Å³  force/(eV/Å)  pressure/GPa  cycles
   1  -241.73122    580.504        0.1826        -0.114      27
   2  -241.74659     568.95        0.2371         0.082      15
   3  -241.77029    561.357         0.235          0.14      14
   4  -241.78591    555.912        0.1589         0.112      14
   5  -241.79116    553.408        0.0663        -0.016      14
   6   -241.7934    553.264         0.074        -0.045      15
   7  -241.79442    553.341        0.0572         -0.04      15
   8  -241.79518     552.33        0.0542        -0.019      15
   9  -241.79641    551.182        0.1113        -0.022      14
  10  -241.79726    551.685        0.1111         -0.04      14
  11  -241.79812    552.467        0.0679        -0.039      14
  12   -241.7989    552.138        0.0804        -0.036      14
  13  -241.80005    551.975        0.0862        -0.034      14
  14  -241.80067    550.935        0.1245        -0.031      14
  15  -241.80093    550.542        0.0856         0.021      14
  16  -241.79837     550.03        0.4452        -0.136      14
  17  -241.80172    551.054        0.0335        -0.016      14

VASP's OSZICAR for Li2XeO4, on the final 5×4×2 k-mesh:
       N       E                     dE             d eps       ncg     rms          rms(c)
DAV:   1     0.152758640232E+04    0.15276E+04   -0.78456E+04 10688   0.145E+03
DAV:   2    -0.104053956501E+03   -0.16316E+04   -0.15190E+04 15792   0.669E+02
DAV:   3    -0.333595589417E+03   -0.22954E+03   -0.22341E+03 14864   0.205E+02
DAV:   4    -0.342457728401E+03   -0.88621E+01   -0.87844E+01 14592   0.597E+01
DAV:   5    -0.342714218530E+03   -0.25649E+00   -0.25616E+00 15288   0.841E+00
DAV:   6    -0.342724824098E+03   -0.10606E-01   -0.10598E-01 14896   0.189E+00    0.489E+01
DAV:   7    -0.246001107562E+03    0.96724E+02   -0.50984E+01 14880   0.312E+01    0.298E+01
DAV:   8    -0.246934651323E+03   -0.93354E+00   -0.87658E+00 13424   0.117E+01    0.246E+01
DAV:   9    -0.245086956811E+03    0.18477E+01   -0.62226E+00 14928   0.108E+01    0.140E+01
DAV:  10    -0.243000112283E+03    0.20868E+01   -0.24066E+00 15416   0.798E+00    0.746E+00
DAV:  11    -0.242806919576E+03    0.19319E+00   -0.12311E+00 14144   0.595E+00    0.233E+00
DAV:  12    -0.242425011098E+03    0.38191E+00   -0.40521E-01 14368   0.275E+00    0.177E+00
DAV:  13    -0.242238772987E+03    0.18624E+00   -0.11208E-01 15792   0.197E+00    0.104E+00
DAV:  14    -0.241993645687E+03    0.24513E+00   -0.88040E-02 14536   0.193E+00    0.109E+00
DAV:  15    -0.241892504111E+03    0.10114E+00   -0.55351E-02 13736   0.122E+00    0.757E-01
DAV:  16    -0.241823797083E+03    0.68707E-01   -0.41946E-02 13880   0.124E+00    0.317E-01
DAV:  17    -0.241808769747E+03    0.15027E-01   -0.29095E-02 15152   0.624E-01    0.248E-01
DAV:  18    -0.241799952585E+03    0.88172E-02   -0.91546E-03 14248   0.397E-01    0.152E-01
DAV:  19    -0.241798736026E+03    0.12166E-02   -0.29072E-03 14272   0.207E-01    0.884E-02
DAV:  20    -0.241798218726E+03    0.51730E-03   -0.10897E-03 13432   0.141E-01    0.600E-02
DAV:  21    -0.241798313469E+03   -0.94743E-04   -0.30513E-04 14272   0.870E-02    0.353E-02
DAV:  22    -0.241798372429E+03   -0.58960E-04   -0.10747E-04 12712   0.582E-02    0.199E-02
DAV:  23    -0.241798421728E+03   -0.49299E-04   -0.35799E-05 11280   0.281E-02    0.120E-02
DAV:  24    -0.241798438954E+03   -0.17226E-04   -0.79683E-06  8616   0.200E-02    0.541E-03
DAV:  25    -0.241798443656E+03   -0.47026E-05   -0.48599E-06  8632   0.178E-02
   1 F= -.24179844E+03 E0= -.24179844E+03  d E =-.415263E-08  mag=     7.9999

Li2PbXeO6, as DFT relaxed it:
P1; a 5.458, b 6.194, c 20.536, α 90.7, β 92.2, γ 90.1
Li 0.071 0.316 0.308
Li 0.789 0.333 0.515
Li 0.819 0.328 0.622
Li 0.107 0.328 0.415
Li 0.572 0.571 0.308
Li 0.289 0.571 0.515
Li 0.320 0.584 0.622
Li 0.607 0.565 0.415
Pb 0.593 0.098 0.391
Pb 0.801 0.801 0.540
Pb 0.092 0.794 0.390
Pb 0.301 0.105 0.540
Xe 0.415 0.217 0.745
Xe 0.965 0.678 0.182
Xe 0.912 0.722 0.741
Xe 0.472 0.176 0.190
O 0.436 0.640 0.061
O 0.565 0.239 0.975
O 0.511 0.837 0.895
O 0.465 0.352 0.934
O 0.434 0.830 0.048
O 0.422 0.729 0.851
O 0.947 0.583 0.465
O 0.733 0.816 0.346
O 0.771 0.351 0.348
O 0.121 0.360 0.583
O 0.621 0.549 0.583
O 0.447 0.844 0.465
O 0.949 0.139 0.074
O 0.921 0.715 0.994
O 0.025 0.073 0.890
O 0.996 0.626 0.946
O 0.075 0.240 0.039
O 0.931 0.226 0.863
O 0.447 0.316 0.465
O 0.271 0.539 0.347
O 0.232 0.075 0.346
O 0.659 0.083 0.585
O 0.160 0.825 0.584
O 0.946 0.055 0.465
Li has 3 or 6 O at 1.87–2.26 Å; Pb has 6 O at 2.07–2.44 Å; O–O contacts of 1.21 Å.

The relaxation of Li2PbXeO6 on the coarser k-mesh, printed by the script:
step   energy/eV  volume/Å³  force/(eV/Å)  pressure/GPa  cycles
   1  -523.50566    721.625        0.3619         1.003      29
   2  -523.51122    710.081        0.3672         1.257      14
   3  -523.59657    706.052        0.1746         0.531      15
   4  -523.61754    701.323        0.0856         0.043      14
   5  -523.62127    698.026        0.0911        -0.215      15
   6  -523.62836    692.477        0.0454        -0.039      14
   7  -523.63091    693.281        0.0442             0      13
   8   -523.6333    695.821        0.0595         -0.06      12
   9  -523.63485     695.09        0.0652        -0.074      11
  10  -523.63578    691.853        0.0972        -0.049      12
  11  -523.63752    690.977        0.1246        -0.045      11
  12  -523.63865    691.958        0.1342         -0.05      12
  13  -523.63999     692.09        0.0442        -0.031      11
  14  -523.64069    693.337        0.0682        -0.038      13
  15   -523.6412    694.379        0.0879        -0.065      11
  16  -523.64174    693.628        0.0375        -0.053      11

VASP's OSZICAR for Li2PbXeO6, on the final 4×4×1 k-mesh:
       N       E                     dE             d eps       ncg     rms          rms(c)
DAV:   1     0.502232253765E+04    0.50223E+04   -0.12324E+05  8192   0.197E+03
DAV:   2     0.710896019974E+03   -0.43114E+04   -0.39778E+04  8808   0.890E+02
DAV:   3    -0.424071375402E+03   -0.11350E+04   -0.10512E+04  9820   0.471E+02
DAV:   4    -0.644511603767E+03   -0.22044E+03   -0.21445E+03 13264   0.255E+02
DAV:   5    -0.655179792881E+03   -0.10668E+02   -0.10364E+02 12960   0.620E+01
DAV:   6    -0.655618640178E+03   -0.43885E+00   -0.43250E+00 13440   0.112E+01    0.444E+01
DAV:   7    -0.531569822611E+03    0.12405E+03   -0.53250E+01 12160   0.526E+01    0.288E+01
DAV:   8    -0.527599711604E+03    0.39701E+01   -0.23302E+01 12888   0.221E+01    0.219E+01
DAV:   9    -0.526104828017E+03    0.14949E+01   -0.56497E+00 13112   0.153E+01    0.157E+01
DAV:  10    -0.524422774874E+03    0.16821E+01   -0.39333E+00 12800   0.143E+01    0.897E+00
DAV:  11    -0.524035563828E+03    0.38721E+00   -0.21580E+00 11944   0.814E+00    0.245E+00
DAV:  12    -0.523961490901E+03    0.74073E-01   -0.57450E-01 12768   0.413E+00    0.145E+00
DAV:  13    -0.523901035023E+03    0.60456E-01   -0.64604E-02 12248   0.172E+00    0.967E-01
DAV:  14    -0.523799599571E+03    0.10144E+00   -0.48462E-02 11624   0.175E+00    0.494E-01
DAV:  15    -0.523747407453E+03    0.52192E-01   -0.47030E-02 11704   0.134E+00    0.361E-01
DAV:  16    -0.523715646521E+03    0.31761E-01   -0.31732E-02 11968   0.135E+00    0.236E-01
DAV:  17    -0.523702909303E+03    0.12737E-01   -0.24961E-02 11640   0.963E-01    0.145E-01
DAV:  18    -0.523700711423E+03    0.21979E-02   -0.11065E-02 12096   0.437E-01    0.126E-01
DAV:  19    -0.523699952774E+03    0.75865E-03   -0.14757E-03 12400   0.157E-01    0.102E-01
DAV:  20    -0.523698027141E+03    0.19256E-02   -0.57705E-04 11320   0.152E-01    0.677E-02
DAV:  21    -0.523696981700E+03    0.10454E-02   -0.44044E-04 11248   0.114E-01    0.534E-02
DAV:  22    -0.523696035816E+03    0.94588E-03   -0.48714E-04 11032   0.162E-01    0.318E-02
DAV:  23    -0.523695863378E+03    0.17244E-03   -0.34554E-04 10888   0.759E-02    0.220E-02
DAV:  24    -0.523695691163E+03    0.17221E-03   -0.12320E-04  9720   0.102E-01    0.167E-02
DAV:  25    -0.523695702699E+03   -0.11536E-04   -0.11001E-04 10296   0.437E-02
   1 F= -.52369570E+03 E0= -.52369570E+03  d E =-.941977E-29  mag=    11.9995

Li2XeO3, as DFT relaxed it:
P1; a 5.404, b 6.864, c 12.792, α 90.6, β 93.4, γ 90.2
Li 0.546 0.883 0.558
Li 0.047 0.635 0.557
Li 0.947 0.884 0.425
Li 0.447 0.632 0.423
Li 0.547 0.386 0.559
Li 0.047 0.135 0.561
Li 0.947 0.381 0.426
Li 0.446 0.133 0.428
Xe 0.034 0.623 0.191
Xe 0.478 0.115 0.794
Xe 0.530 0.123 0.184
Xe 0.983 0.613 0.801
O 0.698 0.635 0.543
O 0.797 0.632 0.434
O 0.515 0.707 0.993
O 0.503 0.531 0.993
O 0.197 0.884 0.546
O 0.297 0.883 0.437
O 0.697 0.135 0.550
O 0.796 0.132 0.441
O 0.001 0.029 0.992
O 0.012 0.205 0.993
O 0.197 0.386 0.547
O 0.297 0.382 0.439
Li has 4 O at 1.88–2.01 Å; O–O contacts of 1.21–1.52 Å.

The relaxation of Li2XeO3 on the coarser k-mesh, printed by the script:
step   energy/eV  volume/Å³  force/(eV/Å)  pressure/GPa  cycles
   1  -218.52697    493.779          0.11        -0.123      24
   2  -218.53791    484.658        0.1201         0.014      12
   3  -218.54835     478.41        0.0838         0.019      11
   4  -218.55479     472.14        0.0457         0.045      12
   5  -218.55709    471.686        0.0461         0.001       9
   6  -218.55832    473.624         0.028        -0.035      11

VASP's OSZICAR for Li2XeO3, on the final 4×4×2 k-mesh:
       N       E                     dE             d eps       ncg     rms          rms(c)
DAV:   1     0.124297349556E+04    0.12430E+04   -0.66411E+04  8432   0.144E+03
DAV:   2    -0.111445186881E+03   -0.13544E+04   -0.12553E+04 12352   0.643E+02
DAV:   3    -0.298068241760E+03   -0.18662E+03   -0.17768E+03 11320   0.194E+02
DAV:   4    -0.305716559762E+03   -0.76483E+01   -0.75789E+01 11336   0.592E+01
DAV:   5    -0.305929084319E+03   -0.21252E+00   -0.21222E+00 11728   0.823E+00
DAV:   6    -0.305938070653E+03   -0.89863E-02   -0.89783E-02 11776   0.179E+00    0.454E+01
DAV:   7    -0.222204966959E+03    0.83733E+02   -0.22546E+01 11408   0.292E+01    0.266E+01
DAV:   8    -0.223500579041E+03   -0.12956E+01   -0.67750E+00 10104   0.100E+01    0.221E+01
DAV:   9    -0.220532271802E+03    0.29683E+01   -0.59826E+00 11896   0.119E+01    0.103E+01
DAV:  10    -0.219691031031E+03    0.84124E+00   -0.10367E+00 11280   0.660E+00    0.390E+00
DAV:  11    -0.219371930377E+03    0.31910E+00   -0.47427E-01 11288   0.332E+00    0.194E+00
DAV:  12    -0.219025975496E+03    0.34595E+00   -0.16223E-01 11824   0.220E+00    0.968E-01
DAV:  13    -0.218833829952E+03    0.19215E+00   -0.51585E-02 11504   0.144E+00    0.786E-01
DAV:  14    -0.218560004654E+03    0.27383E+00   -0.17435E-01 10096   0.231E+00    0.436E-01
DAV:  15    -0.218552010776E+03    0.79939E-02   -0.92264E-02 10696   0.127E+00    0.248E-01
DAV:  16    -0.218552050074E+03   -0.39299E-04   -0.15331E-02 11592   0.473E-01    0.166E-01
DAV:  17    -0.218552615730E+03   -0.56566E-03   -0.20612E-03 11072   0.221E-01    0.102E-01
DAV:  18    -0.218553545946E+03   -0.93022E-03   -0.13196E-03  9720   0.160E-01    0.501E-02
DAV:  19    -0.218553648685E+03   -0.10274E-03   -0.25925E-04 10272   0.951E-02    0.209E-02
DAV:  20    -0.218553672478E+03   -0.23793E-04   -0.62478E-05 11024   0.353E-02    0.202E-02
DAV:  21    -0.218553687602E+03   -0.15125E-04   -0.14180E-05  7656   0.226E-02    0.879E-03
DAV:  22    -0.218553701475E+03   -0.13872E-04   -0.71541E-06  6504   0.162E-02    0.354E-03
DAV:  23    -0.218553702398E+03   -0.92282E-06   -0.25633E-06  6632   0.142E-02
   1 F= -.21855370E+03 E0= -.21855370E+03  d E =-.132416E-11  mag=     4.0000

Li4XeO6, as DFT relaxed it:
P1; a 6.397, b 10.907, c 11.497, α 62.6, β 89.6, γ 85.1
Li 0.277 0.807 0.279
Li 0.525 0.057 0.028
Li 0.857 0.350 0.552
Li 0.606 0.101 0.802
Li 0.359 0.348 0.551
Li 0.776 0.807 0.279
Li 0.024 0.058 0.028
Li 0.774 0.307 0.777
Li 0.027 0.555 0.526
Li 0.360 0.849 0.052
Li 0.109 0.599 0.301
Li 0.858 0.852 0.053
Li 0.275 0.305 0.778
Li 0.527 0.555 0.526
Li 0.608 0.601 0.301
Li 0.105 0.098 0.804
Xe 0.268 0.646 0.750
Xe 0.267 0.148 0.249
Xe 0.772 0.405 0.006
Xe 0.765 0.901 0.507
O 0.017 0.886 0.184
O 0.823 0.257 0.405
O 0.862 0.025 0.899
O 0.312 0.074 0.582
O 0.518 0.884 0.184
O 0.769 0.633 0.432
O 0.365 0.024 0.898
O 0.655 0.308 0.349
O 0.269 0.633 0.432
O 0.114 0.274 0.649
O 0.170 0.022 0.655
O 0.615 0.274 0.647
O 0.515 0.383 0.682
O 0.343 0.600 0.077
O 0.367 0.523 0.397
O 0.656 0.815 0.849
O 0.017 0.384 0.682
O 0.266 0.134 0.933
O 0.865 0.523 0.396
O 0.196 0.536 0.136
O 0.767 0.136 0.933
O 0.617 0.776 0.148
O 0.824 0.759 0.905
O 0.115 0.777 0.149
Li has 4 or 5 O at 1.88–2.24 Å (uncounted ones from 2.34); O–O contacts of 1.21–1.52 Å.

The relaxation of Li4XeO6 on the coarser k-mesh, printed by the script:
step   energy/eV  volume/Å³  force/(eV/Å)  pressure/GPa  cycles
   1  -343.39096    759.599        0.4636         -0.08      25
   2  -343.42419     748.31        0.4757         0.018      12
   3  -343.46173    737.758        0.4717         0.099      12
   4  -343.50687    728.214        0.4323         0.136      12
   5  -343.55017    719.259        0.3348         0.147      12
   6  -343.57824    710.891        0.2212         0.131      12
   7  -343.58778    705.827        0.0805          0.02      12
   8  -343.59119    707.252         0.076        -0.045      10
   9  -343.59343    708.965        0.0384        -0.046      11

VASP's OSZICAR for Li4XeO6, on the final 4×3×3 k-mesh:
       N       E                     dE             d eps       ncg     rms          rms(c)
DAV:   1     0.248581845222E+04    0.24858E+04   -0.12188E+05 13236   0.154E+03
DAV:   2    -0.116936389908E+03   -0.26028E+04   -0.24213E+04 19096   0.754E+02
DAV:   3    -0.476646782239E+03   -0.35971E+03   -0.34124E+03 18480   0.221E+02
DAV:   4    -0.490894498522E+03   -0.14248E+02   -0.14002E+02 17936   0.634E+01
DAV:   5    -0.491381139532E+03   -0.48664E+00   -0.48519E+00 18336   0.923E+00
DAV:   6    -0.491407494179E+03   -0.26355E-01   -0.26307E-01 18560   0.221E+00    0.613E+01
DAV:   7    -0.348608602382E+03    0.14280E+03   -0.57298E+01 18864   0.362E+01    0.350E+01
DAV:   8    -0.350688496557E+03   -0.20799E+01   -0.12566E+01 17360   0.128E+01    0.299E+01
DAV:   9    -0.345562407783E+03    0.51261E+01   -0.95761E+00 18248   0.129E+01    0.114E+01
DAV:  10    -0.344753386532E+03    0.80902E+00   -0.17026E+00 18552   0.723E+00    0.471E+00
DAV:  11    -0.344276065659E+03    0.47732E+00   -0.69320E-01 18248   0.333E+00    0.215E+00
DAV:  12    -0.343864270305E+03    0.41180E+00   -0.29962E-01 18408   0.222E+00    0.105E+00
DAV:  13    -0.343665001372E+03    0.19927E+00   -0.15993E-01 17800   0.166E+00    0.807E-01
DAV:  14    -0.343591558698E+03    0.73443E-01   -0.11675E-01 17272   0.178E+00    0.485E-01
DAV:  15    -0.343590909950E+03    0.64875E-03   -0.49482E-02 17376   0.769E-01    0.395E-01
DAV:  16    -0.343590096436E+03    0.81351E-03   -0.73109E-03 17936   0.368E-01    0.227E-01
DAV:  17    -0.343589459683E+03    0.63675E-03   -0.20156E-03 17352   0.219E-01    0.162E-01
DAV:  18    -0.343589589519E+03   -0.12984E-03   -0.14044E-03 15600   0.148E-01    0.875E-02
DAV:  19    -0.343589655869E+03   -0.66351E-04   -0.49438E-04 18120   0.105E-01    0.480E-02
DAV:  20    -0.343589727690E+03   -0.71821E-04   -0.14472E-04 15288   0.590E-02    0.315E-02
DAV:  21    -0.343589739041E+03   -0.11351E-04   -0.22887E-05 12512   0.261E-02
   1 F= -.34358974E+03 E0= -.34358974E+03  d E =-.134338E-34  mag=     8.0000

LiO, as DFT relaxed it:
P63/mmc; a 3.106, b 3.106, c 7.560, α 90.0, β 90.0, γ 120.0
Li 2a 0.000 0.000 0.000
Li 2c 0.333 0.667 0.250
O 4f 0.333 0.667 0.649
Li has 6 O at 1.95–2.12 Å; O–O contacts of 1.53 Å.

The relaxation of LiO on the coarser k-mesh, printed by the script:
step  energy/eV  volume/Å³  force/(eV/Å)  pressure/GPa  cycles
   1  -51.87041     63.012        0.0748         0.345       9
   2  -51.87089     63.151             0        -0.004      13

VASP's OSZICAR for LiO, on the final 9×9×3 k-mesh:
       N       E                     dE             d eps       ncg     rms          rms(c)
DAV:   1    -0.518682803474E+02   -0.51868E+02   -0.97708E-01  1552   0.146E+01    0.174E+00
DAV:   2    -0.518703921116E+02   -0.21118E-02   -0.33745E-02  2096   0.178E+00    0.108E+00
DAV:   3    -0.518713940553E+02   -0.10019E-02   -0.35737E-03  2232   0.603E-01    0.160E-01
DAV:   4    -0.518710435502E+02    0.35051E-03   -0.30301E-04  2296   0.223E-01    0.760E-02
DAV:   5    -0.518710080283E+02    0.35522E-04   -0.73289E-05  2280   0.104E-01    0.220E-02
DAV:   6    -0.518709866292E+02    0.21399E-04   -0.63464E-06  1824   0.323E-02    0.347E-03
DAV:   7    -0.518709899100E+02   -0.32808E-05   -0.12417E-06  1288   0.117E-02    0.155E-03
DAV:   8    -0.518709914805E+02   -0.15705E-05   -0.58996E-07  1304   0.940E-03
   1 F= -.51870991E+02 E0= -.51870991E+02  d E =-.518316E-22

PbO2, as DFT relaxed it:
P42/mnm; a 4.964, b 4.964, c 3.413, α 90.0, β 90.0, γ 90.0
Pb 2a 0.000 0.000 0.000
O 4f 0.307 0.307 0.000
Pb has 6 O at 2.16–2.18 Å.

The relaxation of PbO2 on the coarser k-mesh, printed by the script:
step   energy/eV  volume/Å³  force/(eV/Å)  pressure/GPa  cycles
   1  -140.24211     85.017        0.0891         -1.02       9
   2  -140.24897     84.122        0.0162         0.037      10

VASP's OSZICAR for PbO2, on the final 7×5×5 k-mesh:
       N       E                     dE             d eps       ncg     rms          rms(c)
DAV:   1    -0.140243327417E+03   -0.14024E+03   -0.12698E+00  3360   0.169E+01    0.930E-01
DAV:   2    -0.140243872631E+03   -0.54521E-03   -0.63475E-02  4072   0.312E+00    0.488E-01
DAV:   3    -0.140244463065E+03   -0.59043E-03   -0.38542E-03  3472   0.813E-01    0.128E-01
DAV:   4    -0.140244632277E+03   -0.16921E-03   -0.42183E-04  3864   0.206E-01    0.272E-02
DAV:   5    -0.140244623292E+03    0.89840E-05   -0.53127E-05  3728   0.153E-01    0.839E-03
DAV:   6    -0.140244625646E+03   -0.23530E-05   -0.41159E-06  2448   0.214E-02    0.327E-03
DAV:   7    -0.140244624386E+03    0.12595E-05   -0.84931E-07  1736   0.114E-02
   1 F= -.14024462E+03 E0= -.14024462E+03  d E =-.158590E-05

The lowest states of the two searches for Li4XeO6, in the potential:
group  atoms  Å³/atom  meV/atom
P1        44    17.26       0.0
P1        44    17.84       0.2
P1        44    17.63       0.4
P1        44    17.63       0.4
P1        44    17.94       0.4
P1        44    17.74       0.4
P1        44    16.87       9.8
P1        44    15.66      17.7
P1        44    15.82      18.1
P1        44    15.90      22.4
P1        44    16.14      23.3
P1        44    16.15      24.3

The lowest of them:
P1; a 6.396, b 11.532, c 11.610, α 63.0, β 85.7, γ 84.9
Li 0.722 0.920 0.275
Li 0.472 0.921 0.024
Li 0.138 0.085 0.557
Li 0.389 0.085 0.806
Li 0.640 0.085 0.556
Li 0.222 0.920 0.274
Li 0.972 0.920 0.024
Li 0.222 0.921 0.774
Li 0.972 0.921 0.524
Li 0.640 0.085 0.057
Li 0.890 0.085 0.307
Li 0.139 0.085 0.057
Li 0.722 0.921 0.775
Li 0.472 0.921 0.524
Li 0.389 0.085 0.306
Li 0.890 0.085 0.807
Xe 0.737 0.613 0.750
Xe 0.733 0.610 0.249
Xe 0.234 0.598 0.006
Xe 0.238 0.596 0.508
O 0.980 0.934 0.182
O 0.186 0.343 0.399
O 0.132 0.071 0.900
O 0.701 0.353 0.587
O 0.480 0.934 0.182
O 0.229 0.935 0.431
O 0.631 0.071 0.899
O 0.356 0.346 0.345
O 0.730 0.935 0.431
O 0.881 0.071 0.650
O 0.838 0.335 0.661
O 0.381 0.071 0.649
O 0.480 0.935 0.681
O 0.661 0.339 0.076
O 0.631 0.072 0.399
O 0.363 0.344 0.844
O 0.980 0.935 0.681
O 0.730 0.935 0.932
O 0.132 0.072 0.399
O 0.804 0.345 0.135
O 0.229 0.935 0.931
O 0.381 0.070 0.149
O 0.194 0.343 0.898
O 0.881 0.070 0.150
Li has 4 O at 1.88–2.00 Å; O–O contacts of 1.21–1.53 Å.

The lowest states of the two searches for Li2XeO4, in the potential:
group  atoms  Å³/atom  meV/atom
P1        28    20.73       0.0
P1        28    20.76       0.0
P1        28    20.69       0.2
P1        28    20.61       0.3
P1        28    20.77       0.5
P1        28    20.33       0.7
P1        56    21.02      54.3
P1        28    21.50      54.4
P1        56    21.18      54.5
P1        56    21.23      54.7
P1        28    21.74      55.0
P1        56    21.31      55.4

The lowest of them:
P1; a 5.402, b 6.839, c 15.817, α 89.2, β 83.5, γ 90.0
Li 0.287 0.450 0.543
Li 0.788 0.699 0.543
Li 0.244 0.703 0.435
Li 0.287 0.948 0.544
Li 0.743 0.953 0.436
Li 0.786 0.199 0.544
Li 0.243 0.202 0.437
Li 0.744 0.452 0.436
Xe 0.944 0.712 0.235
Xe 0.076 0.195 0.745
Xe 0.451 0.217 0.215
Xe 0.571 0.698 0.765
O 0.588 0.702 0.444
O 0.087 0.952 0.445
O 0.442 0.199 0.535
O 0.943 0.949 0.534
O 0.022 0.529 0.933
O 0.507 0.783 0.994
O 0.513 0.241 0.910
O 0.008 0.536 0.010
O 0.586 0.202 0.446
O 0.088 0.452 0.445
O 0.444 0.699 0.533
O 0.943 0.449 0.534
O 0.008 0.024 0.972
O 0.516 0.284 0.984
O 0.496 0.769 0.071
O 0.007 0.057 0.047
Li has 4 O at 1.88–1.99 Å; O–O contacts of 1.21–1.53 Å.

The lowest states of the two searches for Li2XeO3, in the potential:
group  atoms  Å³/atom  meV/atom
P1        24    20.57       0.0
P1        24    20.59       0.0
P1        24    20.59       0.0
P1        24    20.55       0.1
P-1       48    20.56       0.2
P1        24    20.56       0.2
P1        48    20.78      18.5
P1        48    20.73      18.8
P1        48    20.74      18.9
P1        48    20.77      19.0
P1        48    20.50      19.4
P1        48    21.10      19.7

The lowest of them:
P1; a 5.406, b 6.841, c 13.369, α 90.3, β 92.9, γ 90.0
Li 0.545 0.881 0.555
Li 0.045 0.632 0.554
Li 0.951 0.881 0.429
Li 0.451 0.631 0.428
Li 0.545 0.383 0.556
Li 0.045 0.132 0.556
Li 0.951 0.380 0.429
Li 0.450 0.131 0.430
Xe 0.033 0.626 0.190
Xe 0.476 0.122 0.795
Xe 0.525 0.126 0.184
Xe 0.985 0.621 0.800
O 0.698 0.632 0.543
O 0.799 0.631 0.438
O 0.516 0.711 0.994
O 0.501 0.535 0.993
O 0.197 0.882 0.544
O 0.299 0.881 0.440
O 0.697 0.132 0.546
O 0.798 0.131 0.442
O 0.995 0.034 0.991
O 0.006 0.210 0.991
O 0.197 0.382 0.545
O 0.299 0.380 0.440
Li has 4 O at 1.88–2.00 Å; O–O contacts of 1.21–1.53 Å.

The lowest states of the two searches for Li2PbXeO6, in the potential:
group  atoms  Å³/atom  meV/atom
P1        40    18.04       0.0
P1        40    18.05       0.1
P1        40    19.87       3.6
P1        40    20.10       5.0
P1        40    20.06       5.8
P1        40    18.12       7.1
P1        40    20.68      80.8
P1        40    20.68      82.3
P1        40    20.76      86.0
P1        40    20.55      86.1
P1        40    21.04      88.3
P1        40    21.08      88.6

The lowest of them:
P1; a 5.442, b 6.148, c 21.587, α 89.6, β 87.6, γ 90.0
Li 0.060 0.675 0.683
Li 0.784 0.669 0.487
Li 0.826 0.682 0.387
Li 0.103 0.668 0.582
Li 0.561 0.418 0.683
Li 0.284 0.432 0.488
Li 0.326 0.425 0.387
Li 0.603 0.431 0.583
Pb 0.585 0.898 0.605
Pb 0.802 0.202 0.465
Pb 0.084 0.199 0.606
Pb 0.302 0.901 0.464
Xe 0.411 0.776 0.261
Xe 0.972 0.330 0.813
Xe 0.903 0.266 0.268
Xe 0.477 0.836 0.801
O 0.452 0.382 0.936
O 0.565 0.791 0.026
O 0.518 0.172 0.115
O 0.495 0.653 0.063
O 0.443 0.188 0.944
O 0.403 0.286 0.152
O 0.944 0.414 0.535
O 0.727 0.177 0.648
O 0.759 0.644 0.646
O 0.127 0.649 0.423
O 0.627 0.456 0.424
O 0.444 0.153 0.535
O 0.946 0.853 0.921
O 0.920 0.270 0.008
O 0.013 0.897 0.110
O 0.022 0.361 0.049
O 0.082 0.769 0.957
O 0.943 0.743 0.142
O 0.443 0.685 0.535
O 0.260 0.451 0.647
O 0.227 0.918 0.647
O 0.660 0.923 0.422
O 0.160 0.182 0.423
O 0.943 0.947 0.535
Li has 3 or 6 O at 1.86–2.28 Å; Pb has 6 O at 2.05–2.45 Å; O–O contacts of 1.21 Å.

The lowest states of the two searches for PbXeO4, in the potential:
group  atoms  Å³/atom  meV/atom
P1        24    25.29       0.0
P1        24    24.37       0.6
P1        24    24.38       0.7
P1        24    24.43       0.7
P1        24    24.39       0.7
P1        24    24.47       0.7
P1        24    24.42       0.7
P1        24    24.48       0.7
P1        24    24.36       0.8
P1        24    24.35       0.8
P1        24    24.37       0.9
P1        24    24.47       0.9

The lowest of them:
P1; a 5.765, b 6.655, c 16.046, α 84.1, β 82.5, γ 90.0
Pb 0.241 0.617 0.000
Pb 0.741 0.866 0.001
Pb 0.241 0.117 0.000
Pb 0.741 0.366 0.001
Xe 0.396 0.688 0.735
Xe 0.060 0.794 0.271
Xe 0.920 0.182 0.729
Xe 0.584 0.304 0.265
O 0.957 0.658 0.577
O 0.507 0.871 0.432
O 0.885 0.600 0.066
O 0.098 0.883 0.934
O 0.485 0.867 0.508
O 0.988 0.637 0.503
O 0.600 0.632 0.935
O 0.384 0.850 0.066
O 0.994 0.137 0.497
O 0.498 0.372 0.492
O 0.884 0.100 0.066
O 0.097 0.383 0.934
O 0.473 0.339 0.568
O 0.025 0.196 0.423
O 0.598 0.133 0.935
O 0.382 0.351 0.066
Pb has 6 O at 2.18–2.19 Å; O–O contacts of 1.21 Å.

The lowest states of the two searches for Pb2XeO6, in the potential:
group  atoms  Å³/atom  meV/atom
P1        54    23.82       0.0
P1        54    23.72       0.2
P1        54    23.92       0.3
P1        54    23.95       0.3
P1        54    24.01       0.4
P1        54    23.84       0.5
P1        36    23.35       1.6
P1        36    23.71       1.9
P1        36    23.89       1.9
P1        36    23.61       2.1
P1        36    23.85       2.1
P1        36    24.31       2.1

The lowest of them:
P1; a 5.578, b 14.786, c 16.094, α 87.8, β 80.6, γ 79.2
Pb 0.790 0.920 0.329
Pb 0.235 0.031 0.328
Pb 0.412 0.809 0.189
Pb 0.280 0.808 0.470
Pb 0.123 0.254 0.328
Pb 0.567 0.365 0.329
Pb 0.743 0.144 0.188
Pb 0.613 0.141 0.469
Pb 0.456 0.587 0.330
Pb 0.900 0.698 0.330
Pb 0.077 0.478 0.188
Pb 0.947 0.473 0.471
Xe 0.642 0.934 0.620
Xe 0.474 0.043 0.859
Xe 0.444 0.337 0.641
Xe 0.804 0.494 0.795
Xe 0.122 0.802 0.787
Xe 0.934 0.927 0.035
O 0.959 0.808 0.403
O 0.732 0.809 0.256
O 0.428 0.926 0.402
O 0.879 0.024 0.402
O 0.044 0.130 0.631
O 0.331 0.205 0.042
O 0.146 0.926 0.255
O 0.596 0.026 0.255
O 0.065 0.667 0.018
O 0.000 0.146 0.705
O 0.861 0.190 0.945
O 0.946 0.245 0.897
O 0.292 0.142 0.402
O 0.065 0.143 0.255
O 0.762 0.259 0.402
O 0.212 0.357 0.403
O 0.305 0.592 0.657
O 0.633 0.365 0.064
O 0.478 0.261 0.255
O 0.929 0.360 0.255
O 0.170 0.265 0.074
O 0.341 0.588 0.581
O 0.274 0.396 0.927
O 0.405 0.332 0.888
O 0.626 0.475 0.403
O 0.397 0.477 0.256
O 0.094 0.592 0.403
O 0.544 0.691 0.403
O 0.750 0.689 0.657
O 0.118 0.600 0.973
O 0.811 0.594 0.256
O 0.262 0.692 0.256
O 0.730 0.425 0.028
O 0.791 0.686 0.581
O 0.595 0.700 0.925
O 0.549 0.777 0.952
Pb has 3 or 6 O at 2.15–2.24 Å; O–O contacts of 1.21 Å.
